# A shear to the peak of the stress for S1: Zr2Si3Se9O

Its self-consistent runs, the preliminary ones and those for corrections included. Energies and band edges depend on the cutoff and k-points, and different programs and functionals share no zero. A gap that is reported also takes in k-points off these meshes
| Program | Functional | Cutoff (eV) | Cell | Å³/atom | k-points | Energy (eV) | Band edges on its mesh (eV) | Pressure (GPa) | Largest force (eV/Å) |
| --- | --- | --- | --- | --- | --- | --- | --- | --- | --- |
| Our DFT code | r2scan+rvv10 | 500 | Zr6Si9O3Se27 | 25.937 | 9 | −180530.76153 | 6.3997 6.9446 | −0.000 | 0.0020 |
| Our DFT code | r2scan+rvv10 | 500 | Zr6Si9O3Se27 | 25.937 | 34 | −180530.76474 | 6.3991 6.9448 | −0.003 | 0.0041 |
| Our DFT code | r2scan+rvv10 | 500 | Zr6Si9O3Se27 | 25.937 | 16 | −180530.76612 | 6.3980 6.9647 | −0.004 | 0.0055 |
| Our DFT code | r2scan+rvv10 | 500 | Zr6Si9O3Se27 | 25.937 | 18 | −180530.75928 | 6.3989 6.9445 | 0.001 | 0.0018 |
| Our DFT code | r2scan+rvv10 | 500 | Zr6Si9O3Se27 | 26.197 | 18 | −180530.70849 | 6.2001 6.8454 | −0.498 | 0.0016 |
| Our DFT code | r2scan+rvv10 | 500 | Zr6Si9O3Se27 | 26.197 | 18 | −180530.75239 | 6.2769 6.8287 | −0.127 | 0.0014 |
| Our DFT code | r2scan+rvv10 | 500 | Zr6Si9O3Se27 | 26.197 | 18 | −180530.75300 | 6.2786 6.8249 | −0.119 | 0.0009 |
| Our DFT code | r2scan+rvv10 | 500 | Zr6Si9O3Se27 | 25.937 | 18 | −180530.75569 | 6.3993 6.9449 | 0.002 | 0.0011 |
| Our DFT code | r2scan+rvv10 | 500 | Zr6Si9O3Se27 | 25.937 | 18 | −180530.75645 | 6.3987 6.9473 | −0.012 | 0.0011 |
| Our DFT code | r2scan+rvv10 | 500 | Zr6Si9O3Se27 | 25.955 | 18 | −180530.75936 | 6.3927 6.9361 | −0.001 | 0.0019 |
| Our DFT code | r2scan+rvv10 | 500 | Zr6Si9O3Se27 | 26.005 | 18 | −180530.66137 | 6.3671 6.9149 | 0.083 | 0.0016 |
| Our DFT code | r2scan+rvv10 | 500 | Zr6Si9O3Se27 | 26.164 | 18 | −180530.66353 | 6.2920 6.8423 | −0.000 | 0.0016 |
| Our DFT code | r2scan+rvv10 | 500 | Zr6Si9O3Se27 | 26.445 | 18 | −180530.60463 | 6.1677 6.7165 | −0.053 | 0.0013 |
| Our DFT code | r2scan+rvv10 | 500 | Zr6Si9O3Se27 | 26.308 | 18 | −180530.60805 | 6.2247 6.7792 | −0.012 | 0.0014 |
| Our DFT code | r2scan+rvv10 | 500 | Zr6Si9O3Se27 | 26.281 | 18 | −180530.60830 | 6.2371 6.7912 | 0.002 | 0.0010 |
| Our DFT code | r2scan+rvv10 | 500 | Zr6Si9O3Se27 | 26.059 | 18 | −180530.72392 | 6.3431 6.8887 | −0.013 | 0.0012 |
| Our DFT code | r2scan+rvv10 | 500 | Zr6Si9O3Se27 | 26.027 | 18 | −180530.72403 | 6.3573 6.9037 | 0.000 | 0.0018 |
| Our DFT code | r2scan+rvv10 | 500 | Zr6Si9O3Se27 | 26.304 | 18 | −180530.55642 | 6.2249 6.7821 | 0.041 | 0.0017 |
| Our DFT code | r2scan+rvv10 | 500 | Zr6Si9O3Se27 | 26.402 | 18 | −180530.55726 | 6.1820 6.7384 | 0.003 | 0.0010 |
| Our DFT code | r2scan+rvv10 | 500 | Zr6Si9O3Se27 | 26.283 | 18 | −180530.61298 | 6.2366 6.7899 | −0.002 | 0.0011 |
| Our DFT code | r2scan+rvv10 | 500 | Zr6Si9O3Se27 | 26.521 | 18 | −180530.49896 | 6.1283 6.6873 | 0.010 | 0.0009 |
| Our DFT code | r2scan+rvv10 | 500 | Zr6Si9O3Se27 | 26.544 | 18 | −180530.49909 | 6.1180 6.6771 | −0.001 | 0.0009 |
